# More states and competing phases in DFT: CaSm5Po4P3

DFT here is VASP in r²SCAN+rVV10.

S213, as DFT relaxed it:
P1; a 7.469, b 14.215, c 15.892, α 102.0, β 94.5, γ 99.2
Ca 0.252 0.080 0.129
Ca 0.750 0.568 0.124
Ca 0.006 0.323 0.124
Ca 0.220 0.540 0.997
Sm 0.534 0.347 0.249
Sm 0.476 0.291 0.997
Sm 0.937 0.261 0.866
Sm 0.582 0.889 0.386
Sm 0.120 0.934 0.560
Sm 0.785 0.110 0.253
Sm 0.512 0.814 0.131
Sm 0.754 0.047 0.000
Sm 0.167 0.015 0.848
Sm 0.816 0.634 0.383
Sm 0.370 0.676 0.566
Sm 0.044 0.858 0.249
Sm 0.951 0.779 0.996
Sm 0.448 0.733 0.848
Sm 0.038 0.377 0.383
Sm 0.627 0.400 0.537
Sm 0.400 0.216 0.689
Sm 0.698 0.501 0.865
Sm 0.347 0.145 0.385
Sm 0.275 0.595 0.242
Po 0.273 0.840 0.704
Po 0.562 0.120 0.839
Po 0.957 0.027 0.408
Po 0.738 0.800 0.543
Po 0.535 0.575 0.695
Po 0.806 0.876 0.842
Po 0.204 0.765 0.406
Po 0.980 0.549 0.543
Po 0.794 0.341 0.701
Po 0.348 0.911 0.984
Po 0.055 0.626 0.840
Po 0.438 0.514 0.404
Po 0.221 0.299 0.542
Po 0.003 0.095 0.695
Po 0.303 0.381 0.839
Po 0.506 0.054 0.544
P 0.160 0.230 0.262
P 0.834 0.408 0.987
P 0.627 0.195 0.122
P 0.419 0.978 0.259
P 0.097 0.163 0.984
P 0.872 0.945 0.127
P 0.666 0.731 0.260
P 0.139 0.703 0.128
P 0.915 0.481 0.260
P 0.599 0.662 0.987
P 0.380 0.444 0.125
P 0.687 0.267 0.384
Ca has 6 Po/P at 2.87–3.24 Å; Sm has 6 Po/P at 2.78–3.35 Å.

The relaxation of S213 on the coarser k-mesh, printed by the script:
step    energy/eV  volume/Å³  force/(eV/Å)  pressure/GPa  cycles
   1  -1757.91715   1460.119        1.6174         7.786      10
   2  -1758.41664   1484.159        1.6245         6.952      12
   3  -1759.90677   1510.286        1.5167         5.351      14
   4  -1760.79229   1536.497        1.2368          3.95      11
   5   -1761.7337   1565.709        0.7857         2.461      13
   6  -1762.18956   1579.908        0.5416          1.78      10
   7  -1762.52319   1596.309        0.3543         0.946      11
   8  -1762.58443   1611.368        0.3595         0.319      10
   9  -1762.51888   1621.042        0.4142        -0.184      11
  10  -1762.57423   1619.569        0.5982        -0.033      11
  11  -1762.53266   1620.862        0.6586        -0.122      12
  12  -1762.53021   1615.827        0.4495          0.14      11
  13   -1762.6309   1616.872        0.3575         0.031      11
  14  -1762.62634   1623.547        0.4293        -0.173      10
  15  -1762.66433   1615.447        0.3172         0.039      10
  16  -1762.57912   1621.974        0.4356        -0.022      11
  17  -1762.54718   1615.226        0.4286         0.059      10
  18    -1762.632   1621.336        0.3973        -0.026      11
  19  -1762.63928   1616.273        0.3189         0.047      14
  20  -1762.55971   1622.333        0.4953        -0.054      10
  21  -1762.59548       1618        0.4623         0.031      11
  22  -1762.63569   1619.657        0.3357         0.009      11
  23  -1762.63676   1617.095        0.2373        -0.012      12
  24  -1762.62117   1619.604        0.3719         0.045      11
  25  -1762.64345   1620.581        0.2675        -0.026      11
  26  -1762.65403   1616.646        0.2446         0.042      10
  27  -1762.68033   1619.266        0.2469         0.015      10
  28  -1762.67296   1619.067        0.2436        -0.025      11
  29  -1762.69365   1617.664        0.1786         0.019      11
  30  -1762.68918   1614.107        0.1763          0.08      10
  31  -1762.67336    1620.58        0.2598        -0.055      10
  32  -1762.68737   1617.886        0.2348         0.023      11
  33  -1762.70804   1616.687        0.1427         0.036      11
  34  -1762.70397   1617.833        0.2413        -0.017      11
  35  -1762.71934   1617.756        0.0867         0.032      10
  36  -1762.71821   1617.885        0.1097         0.007      11
  37  -1762.72286   1617.207        0.0488         0.025      11
  38  -1762.72256   1617.932        0.0473         0.004      11
  39  -1762.72436   1617.658        0.0305         0.011      12

VASP's OSZICAR for S213, on the final 3×2×2 k-mesh:
       N       E                     dE             d eps       ncg     rms          rms(c)
DAV:   1    -0.176285325928E+04   -0.17629E+04   -0.14563E+01  8010   0.129E+01    0.324E+00
DAV:   2    -0.176288613523E+04   -0.32876E-01   -0.14162E+00 10140   0.445E+00    0.348E+00
DAV:   3    -0.176289275571E+04   -0.66205E-02   -0.16450E-01 10365   0.135E+00    0.320E+00
DAV:   4    -0.176289135700E+04    0.13987E-02   -0.44243E-02  9525   0.654E-01    0.921E-01
DAV:   5    -0.176289290878E+04   -0.15518E-02   -0.25753E-02  9480   0.432E-01    0.385E-01
DAV:   6    -0.176289282653E+04    0.82250E-04   -0.35417E-03  9285   0.198E-01    0.232E-01
DAV:   7    -0.176289280800E+04    0.18528E-04   -0.57653E-04  8880   0.688E-02    0.134E-01
DAV:   8    -0.176289285522E+04   -0.47218E-04   -0.16878E-04  6885   0.428E-02    0.182E-02
DAV:   9    -0.176289284484E+04    0.10379E-04   -0.32521E-05  5265   0.261E-02
   1 F= -.17628928E+04 E0= -.17628926E+04  d E =-.525357E-03

S216, as DFT relaxed it:
P1; a 7.479, b 10.507, c 15.826, α 76.9, β 85.4, γ 89.4
Ca 0.013 0.541 0.880
Ca 0.339 0.217 0.886
Ca 0.174 0.918 0.748
Sm 0.534 0.587 0.754
Sm 0.168 0.831 0.003
Sm 0.635 0.781 0.146
Sm 0.062 0.631 0.619
Sm 0.589 0.689 0.442
Sm 0.894 0.254 0.753
Sm 0.488 0.500 0.005
Sm 0.975 0.452 0.144
Sm 0.348 0.298 0.606
Sm 0.928 0.325 0.459
Sm 0.691 0.861 0.887
Sm 0.824 0.166 0.006
Sm 0.304 0.120 0.138
Sm 0.767 0.966 0.605
Sm 0.776 0.064 0.312
Po 0.777 0.556 0.304
Po 0.974 0.938 0.164
Po 0.716 0.466 0.599
Po 0.945 0.847 0.452
Po 0.128 0.233 0.302
Po 0.299 0.612 0.164
Po 0.533 0.087 0.744
Po 0.239 0.524 0.451
Po 0.429 0.900 0.300
Po 0.625 0.286 0.164
Po 0.395 0.815 0.595
Po 0.565 0.175 0.458
P 0.860 0.752 0.742
P 0.825 0.662 0.019
P 0.204 0.423 0.741
P 0.041 0.147 0.611
P 0.154 0.329 0.019
P 0.002 0.038 0.884
P 0.679 0.376 0.880
P 0.494 0.990 0.017
P 0.356 0.710 0.880
Ca has 6 Po/P at 2.89–3.22 Å; Sm has 6 Po/P at 2.79–3.31 Å.

The relaxation of S216 on the coarser k-mesh, printed by the script:
step    energy/eV  volume/Å³  force/(eV/Å)  pressure/GPa  cycles
   1  -1318.79306   1092.148        1.3379         8.157      14
   2  -1319.09526   1111.522         1.615         7.178      11
   3  -1320.24235   1132.535        1.1764         5.444      13
   4  -1320.97079   1151.591        1.1525         4.062      11
   5  -1321.52448   1161.477         0.969         3.097      13
   6  -1321.91222   1170.109        0.5634         2.254      11
   7  -1322.20453   1191.079        0.6958         0.992      11
   8  -1322.26181   1205.678        0.5135         0.091      13
   9   -1322.3395   1211.784        0.4099        -0.167      11
  10  -1322.25561   1210.477        0.4604        -0.125      10
  11  -1322.27529   1208.454        0.4326        -0.006      11
  12  -1322.32868   1202.079        0.3792         0.201      11
  13  -1322.29906   1206.425        0.3479         0.122      11
  14  -1322.33148   1208.195        0.3632         0.021      10
  15  -1322.28322   1205.468        0.4073         0.073      10
  16  -1322.33589   1211.784        0.4094        -0.173      11
  17  -1322.12824   1187.678        0.7154         0.728      10
  18  -1322.28514   1207.094        0.8456         0.009      11
  19  -1322.21043   1208.788        0.7126         0.054      10
  20  -1322.23839   1204.848        0.6544           0.1      10
  21  -1322.30251   1210.047        0.6668        -0.035      13
  22   -1322.2858   1204.209        0.4951         0.124      11
  23  -1322.29947   1200.774        0.5014         0.316      10
  24  -1322.27279    1211.62        0.4763        -0.099      11
  25   -1322.3234   1208.817        0.4416         -0.07      10
  26  -1322.22796   1204.662        0.6024         0.204      12
  27  -1322.26261   1202.247        0.5893         0.142      12
  28  -1322.31666   1206.921        0.4286         0.078      12
  29  -1322.25558   1202.552        0.6093         0.212      11
  30   -1322.2737   1209.789         0.589        -0.022      13
  31  -1322.27783   1201.542        0.4817         0.189      11
  32  -1322.29486   1203.085        0.4959         0.244      11
  33  -1322.27116    1207.75        0.4919         0.046      13
  34   -1322.3056   1207.643        0.3986         0.011      10
  35  -1322.35654   1204.576        0.4997         0.076      10
  36  -1322.28121   1203.851        0.5141         0.253      11
  37  -1322.28541   1205.878         0.441         0.072      11
  38  -1322.32038   1212.775        0.4219        -0.151      10
  39  -1322.37914   1206.293        0.4051         0.054      11
  40  -1322.36527   1207.407        0.3169         0.108      10
  41  -1322.36898   1206.765        0.2652        -0.042      11
  42  -1322.38149   1208.085        0.2892         0.031      10
  43  -1322.36744   1206.991        0.3463         0.021      11
  44  -1322.35632   1204.558        0.2854         0.117      11
  45  -1322.39284   1207.184        0.2582        -0.045      11
  46  -1322.39088   1205.606         0.202          0.12      11
  47  -1322.40741   1207.141        0.1672         0.015      11
  48  -1322.40478   1206.098        0.1832         0.109      10
  49  -1322.41898   1206.293        0.0905          0.03      11
  50   -1322.4167   1207.215         0.091         0.071      10
  51   -1322.4218   1207.076        0.0447         0.055      10
  52  -1322.41999   1207.713         0.071         0.033      10
  53  -1322.42244     1207.5        0.0279         0.007      11

VASP's OSZICAR for S216, on the final 5×4×2 k-mesh:
       N       E                     dE             d eps       ncg     rms          rms(c)
DAV:   1    -0.132237968702E+04   -0.13224E+04   -0.10919E+01 15432   0.133E+01    0.274E+00
DAV:   2    -0.132242822625E+04   -0.48539E-01   -0.10787E+00 21024   0.427E+00    0.314E+00
DAV:   3    -0.132243394930E+04   -0.57230E-02   -0.72789E-02 20676   0.106E+00    0.298E+00
DAV:   4    -0.132243017193E+04    0.37774E-02   -0.62713E-02 19104   0.655E-01    0.839E-01
DAV:   5    -0.132243183744E+04   -0.16655E-02   -0.25291E-02 19980   0.490E-01    0.466E-01
DAV:   6    -0.132243116227E+04    0.67517E-03   -0.32418E-03 19152   0.219E-01    0.268E-01
DAV:   7    -0.132243112498E+04    0.37295E-04   -0.73347E-04 19164   0.919E-02    0.133E-01
DAV:   8    -0.132243118513E+04   -0.60157E-04   -0.13689E-04 15024   0.486E-02    0.376E-02
DAV:   9    -0.132243118731E+04   -0.21805E-05   -0.14574E-05  9240   0.236E-02
   1 F= -.13224312E+04 E0= -.13224288E+04  d E =-.482199E-02

S217, as DFT relaxed it:
P1; a 7.468, b 10.523, c 15.898, α 76.7, β 85.6, γ 89.2
Ca 0.013 0.541 0.875
Ca 0.341 0.221 0.870
Ca 0.206 0.911 0.750
Sm 0.524 0.594 0.746
Sm 0.494 0.493 0.002
Sm 0.968 0.449 0.143
Sm 0.078 0.641 0.615
Sm 0.924 0.350 0.450
Sm 0.863 0.253 0.752
Sm 0.850 0.181 0.001
Sm 0.292 0.130 0.156
Sm 0.395 0.293 0.619
Sm 0.272 0.984 0.464
Sm 0.689 0.868 0.868
Sm 0.138 0.821 0.000
Sm 0.648 0.767 0.149
Sm 0.692 0.949 0.615
Sm 0.109 0.728 0.315
Po 0.109 0.226 0.309
Po 0.303 0.606 0.162
Po 0.725 0.480 0.594
Po 0.269 0.517 0.459
Po 0.461 0.898 0.301
Po 0.055 0.126 0.601
Po 0.487 0.997 0.014
Po 0.639 0.275 0.162
Po 0.578 0.183 0.457
Po 0.765 0.557 0.304
Po 0.963 0.949 0.160
Po 0.901 0.847 0.456
P 0.855 0.750 0.740
P 0.161 0.330 0.018
P 0.201 0.423 0.738
P 0.002 0.039 0.879
P 0.547 0.088 0.743
P 0.681 0.377 0.876
P 0.821 0.660 0.015
P 0.354 0.705 0.882
P 0.380 0.802 0.613
Ca has 6 Po/P at 2.87–3.17 Å; Sm has 6 Po/P at 2.82–3.40 Å.

The relaxation of S217 on the coarser k-mesh, printed by the script:
step    energy/eV  volume/Å³  force/(eV/Å)  pressure/GPa  cycles
   1  -1318.56278   1092.708        1.1272         8.337      12
   2  -1319.00055   1112.531        1.4395         7.281      13
   3  -1320.05457    1132.49        0.9952         5.652      11
   4  -1320.78844   1147.844        0.9132         4.358      12
   5  -1321.36896   1161.565        0.7107         3.264      11
   6  -1321.92358   1183.571        0.4622         1.654      11
   7  -1322.07809   1198.507        0.4066         0.872      12
   8  -1322.16035   1207.577        0.3911         0.359      11
   9  -1322.19084   1213.266        0.2215        -0.011      11
  10  -1322.15872   1217.816        0.3731        -0.227      11
  11  -1322.12182   1214.637        0.3753        -0.046      10
  12  -1322.08467   1212.177        0.6458         0.002      10
  13  -1322.19152   1212.403         0.234         0.049      10
  14  -1322.13517   1212.239        0.3857         0.016      10
  15  -1322.18934   1212.403        0.2356         0.025      11
  16  -1322.04528   1236.794         0.435        -0.771      12
  17  -1322.18129   1210.707        0.3231         0.052      11
  18  -1322.09443   1217.399        0.5423        -0.085      11
  19  -1322.10943   1211.584        0.4179        -0.046      11
  20  -1322.20215    1212.58        0.2643        -0.007      11
  21  -1322.14675   1209.084        0.4294         0.179      11
  22  -1322.16123   1215.217        0.4477         -0.13      10
  23  -1322.16317   1209.672        0.3362         0.233      10
  24  -1322.15403   1217.485        0.3502        -0.235      11
  25  -1322.10691    1210.12        0.4668         0.095      10
  26  -1322.16581   1210.253        0.3571         0.116      10
  27   -1322.1613   1214.744        0.3388        -0.047      11
  28  -1322.15617   1212.852        0.4924         0.021      12
  29  -1322.12099   1211.548        0.4261         0.062      14
  30  -1322.14502   1214.586        0.3927        -0.061      13
  31  -1322.16064   1207.672        0.4896         0.159      10
  32  -1322.13579   1217.532        0.3709        -0.103      11
  33  -1322.20541   1211.007        0.2239         0.058      10
  34  -1322.20483     1212.5        0.3037         0.004      11
  35  -1322.21098   1212.302        0.2723         0.047      10
  36  -1322.14615   1215.856        0.4019        -0.159      10
  37  -1322.21682   1210.432        0.1882         0.064      11
  38  -1322.22572    1211.98        0.1916         0.055      10
  39  -1322.21418   1217.099        0.2206        -0.222      11
  40  -1322.22486   1208.459         0.149         0.186      10
  41  -1322.22911    1214.72        0.1902        -0.114      11
  42  -1322.23556   1211.683        0.1425         0.046      10
  43  -1322.23435   1211.467        0.1506         0.045      11
  44   -1322.2401   1212.674        0.1176        -0.009      11
  45  -1322.23501   1211.935        0.1933         0.055      11
  46  -1322.24166   1213.098        0.0787        -0.047      11
  47  -1322.24198   1211.222        0.1034         0.081      13
  48  -1322.24425   1212.218        0.0467          0.01      12
  49  -1322.24435   1212.623        0.0446        -0.014      12
  50  -1322.24512   1212.033        0.0254         0.029      12

VASP's OSZICAR for S217, on the final 5×4×2 k-mesh:
       N       E                     dE             d eps       ncg     rms          rms(c)
DAV:   1    -0.132220335116E+04   -0.13222E+04   -0.10913E+01 15456   0.129E+01    0.274E+00
DAV:   2    -0.132225089164E+04   -0.47540E-01   -0.10670E+00 20856   0.417E+00    0.312E+00
DAV:   3    -0.132225611123E+04   -0.52196E-02   -0.69818E-02 20424   0.108E+00    0.300E+00
DAV:   4    -0.132225308652E+04    0.30247E-02   -0.36148E-02 19176   0.576E-01    0.124E+00
DAV:   5    -0.132225304874E+04    0.37788E-04   -0.41507E-02 19176   0.563E-01    0.716E-01
DAV:   6    -0.132225226000E+04    0.78874E-03   -0.76112E-03 19212   0.325E-01    0.347E-01
DAV:   7    -0.132225224173E+04    0.18268E-04   -0.12637E-03 19068   0.114E-01    0.197E-01
DAV:   8    -0.132225228357E+04   -0.41843E-04   -0.23825E-04 17472   0.568E-02    0.440E-02
DAV:   9    -0.132225230246E+04   -0.18883E-04   -0.73219E-05 13248   0.294E-02    0.177E-02
DAV:  10    -0.132225229015E+04    0.12307E-04   -0.10433E-05  9240   0.235E-02    0.186E-02
DAV:  11    -0.132225229300E+04   -0.28496E-05   -0.75506E-06  9240   0.179E-02
   1 F= -.13222523E+04 E0= -.13222501E+04  d E =-.438448E-02

S221, as DFT relaxed it:
P1; a 7.469, b 14.221, c 15.878, α 101.6, β 95.0, γ 99.2
Ca 0.050 0.413 0.130
Ca 0.547 0.901 0.124
Ca 0.800 0.655 0.125
Ca 0.013 0.873 0.996
Sm 0.328 0.680 0.248
Sm 0.270 0.623 0.998
Sm 0.489 0.836 0.865
Sm 0.622 0.969 0.383
Sm 0.892 0.278 0.538
Sm 0.586 0.429 0.252
Sm 0.303 0.146 0.130
Sm 0.548 0.381 0.000
Sm 0.731 0.594 0.867
Sm 0.856 0.717 0.382
Sm 0.159 0.020 0.566
Sm 0.837 0.191 0.250
Sm 0.742 0.112 0.995
Sm 0.957 0.348 0.845
Sm 0.090 0.460 0.386
Sm 0.410 0.755 0.556
Sm 0.190 0.547 0.689
Sm 0.233 0.074 0.850
Sm 0.401 0.229 0.386
Sm 0.076 0.930 0.242
Po 0.059 0.181 0.699
Po 0.097 0.712 0.839
Po 0.011 0.100 0.403
Po 0.538 0.134 0.543
Po 0.321 0.918 0.700
Po 0.357 0.453 0.840
Po 0.245 0.849 0.405
Po 0.780 0.883 0.543
Po 0.584 0.676 0.704
Po 0.139 0.248 0.985
Po 0.598 0.210 0.841
Po 0.494 0.588 0.406
Po 0.011 0.632 0.543
Po 0.792 0.430 0.692
Po 0.847 0.959 0.840
Po 0.296 0.387 0.544
P 0.956 0.563 0.262
P 0.627 0.741 0.987
P 0.427 0.528 0.125
P 0.214 0.310 0.258
P 0.891 0.496 0.984
P 0.668 0.275 0.123
P 0.460 0.063 0.259
P 0.934 0.034 0.126
P 0.712 0.814 0.260
P 0.390 0.997 0.986
P 0.177 0.775 0.126
P 0.752 0.337 0.386
Ca has 6 Po/P at 2.89–3.22 Å; Sm has 6 Po/P at 2.79–3.37 Å.

The relaxation of S221 on the coarser k-mesh, printed by the script:
step    energy/eV  volume/Å³  force/(eV/Å)  pressure/GPa  cycles
   1  -1757.94009    1461.17        1.6481         7.818      10
   2  -1758.45077   1488.795         1.742         6.897      11
   3  -1760.21618   1522.646        1.5525         4.855      13
   4  -1761.03654    1546.23        1.2159         3.671      10
   5  -1761.80894   1562.769        0.8161         2.608      11
   6  -1762.19322   1580.759        0.6114         1.686      12
   7  -1762.43847   1600.378        0.6949         0.867      10
   8  -1762.53674   1613.053        0.3576         0.308      10
   9   -1762.5268   1615.779        0.4315        -0.057      11
  10  -1762.50302   1620.248        0.6946        -0.062      12
  11  -1762.58819   1618.431        0.3321         0.051      10
  12  -1762.52134   1619.491        0.3728        -0.085      10
  13  -1762.54971   1619.307        0.3799        -0.047      11
  14  -1762.47117   1617.391        0.5353         0.089      10
  15  -1762.52492   1617.533         0.755         0.001      11
  16  -1762.53131   1617.833        0.4584         0.034      12
  17  -1762.56716   1619.966        0.3927        -0.036      11
  18  -1762.53877   1617.128         0.401         0.039      10
  19  -1762.56259   1616.303        0.3882         0.065      10
  20   -1762.5613   1620.183        0.3727        -0.016      10
  21  -1762.54185   1616.962        0.3292         0.037      10
  22  -1762.56101   1618.482        0.3097         0.036      12
  23  -1762.54393    1617.58        0.4118         0.011      15
  24   -1762.5783   1618.912        0.2864         0.009      11
  25  -1762.56274   1618.315        0.3314         0.018      11
  26  -1762.61362   1617.131        0.3301         0.044      11
  27  -1762.61424   1619.159        0.2954        -0.003      11
  28  -1762.63185   1618.011        0.1839         0.053      10
  29  -1762.60921    1617.23        0.2206         0.026      11
  30  -1762.62475   1619.708        0.2038         0.011      10
  31  -1762.63838   1616.887        0.1786          0.04      10
  32  -1762.64396   1618.997        0.1222         0.009      10
  33  -1762.64892   1618.852        0.1272        -0.002      10
  34  -1762.64716   1616.489         0.129         0.069      10
  35  -1762.65413   1617.455         0.096         0.049      11
  36  -1762.65367    1618.08        0.0759         0.082      11
  37  -1762.65564   1619.028        0.0653             0      12
  38  -1762.65573   1618.722        0.0614         0.002      13
  39  -1762.65789   1617.573        0.0394         0.074      12
  40  -1762.65751   1618.611        0.0346         0.012      13

VASP's OSZICAR for S221, on the final 3×2×2 k-mesh:
       N       E                     dE             d eps       ncg     rms          rms(c)
DAV:   1    -0.176278831036E+04   -0.17628E+04   -0.14543E+01  7920   0.130E+01    0.323E+00
DAV:   2    -0.176283192041E+04   -0.43610E-01   -0.14150E+00 10200   0.442E+00    0.351E+00
DAV:   3    -0.176283775644E+04   -0.58360E-02   -0.14120E-01 10485   0.125E+00    0.325E+00
DAV:   4    -0.176283525060E+04    0.25058E-02   -0.48493E-02  9645   0.643E-01    0.873E-01
DAV:   5    -0.176283662189E+04   -0.13713E-02   -0.28208E-02  9615   0.491E-01    0.426E-01
DAV:   6    -0.176283648681E+04    0.13508E-03   -0.35253E-03  9270   0.208E-01    0.248E-01
DAV:   7    -0.176283647159E+04    0.15219E-04   -0.63419E-04  9420   0.742E-02    0.134E-01
DAV:   8    -0.176283653216E+04   -0.60567E-04   -0.14124E-04  6900   0.379E-02    0.203E-02
DAV:   9    -0.176283652742E+04    0.47349E-05   -0.20271E-05  4905   0.233E-02
   1 F= -.17628365E+04 E0= -.17628361E+04  d E =-.851576E-03

S222, as DFT relaxed it:
P1; a 7.505, b 8.717, c 12.970, α 89.9, β 86.4, γ 73.1
Ca 0.979 0.000 0.498
Ca 0.988 0.502 0.503
Sm 0.524 0.368 0.374
Sm 0.436 0.149 0.628
Sm 0.136 0.207 0.229
Sm 0.864 0.298 0.764
Sm 0.257 0.431 0.919
Sm 0.517 0.867 0.370
Sm 0.431 0.628 0.626
Sm 0.136 0.721 0.227
Sm 0.858 0.768 0.761
Sm 0.295 0.928 0.969
Po 0.973 0.252 0.001
Po 0.583 0.104 0.860
Po 0.421 0.393 0.142
Po 0.810 0.044 0.278
Po 0.152 0.960 0.720
Po 0.976 0.757 0.999
Po 0.571 0.604 0.864
Po 0.819 0.544 0.281
P 0.136 0.464 0.711
P 0.695 0.325 0.572
P 0.269 0.183 0.434
P 0.683 0.826 0.574
P 0.268 0.678 0.433
P 0.366 0.907 0.172
Ca has 6 Po/P at 2.96–3.22 Å; Sm has 6 Po/P at 2.71–3.45 Å.

The relaxation of S222 on the coarser k-mesh, printed by the script:
step   energy/eV  volume/Å³  force/(eV/Å)  pressure/GPa  cycles
   1  -878.75514    727.278        1.5233         8.282      10
   2  -878.89464    741.891        1.6252         7.323      11
   3  -879.95207    761.214        1.3794         5.052      12
   4  -880.61268    774.326          1.11         3.463      11
   5  -880.83276    780.283        0.9075         2.689      10
   6  -881.16964        790        0.4976         1.575      12
   7  -881.25198    802.802        0.4808         0.507      13
   8  -881.33886    810.984          0.29        -0.079      11
   9  -881.24483    814.382        0.4539        -0.246      11
  10  -881.26688    811.186        0.4405         -0.01      10
  11  -881.24616    809.369        0.5107         0.078      10
  12   -881.2879    808.946         0.327         0.182      10
  13   -881.2845    809.182        0.4404         0.115      10
  14  -881.26462    811.599        0.4436         0.037      11
  15  -881.31088    808.916        0.5523         0.046      10
  16  -881.32034    810.184         0.453         0.112      10
  17  -881.33697    809.774        0.2556          0.06      10
  18  -881.27135    809.408        0.4116         0.108      11
  19  -881.33507    809.635        0.2105         0.036      11
  20  -881.37145    810.072        0.2721         0.075      10
  21  -881.35678    809.488        0.3211         0.036      11
  22  -881.38492    809.543        0.1525         0.046      10
  23  -881.37518    811.302        0.1887        -0.065      10
  24  -881.39202    809.773        0.0685         0.029      11
  25  -881.39117    810.135        0.0891         0.037      11
  26  -881.39374      810.1        0.0367         0.005      12

VASP's OSZICAR for S222, on the final 5×4×3 k-mesh:
       N       E                     dE             d eps       ncg     rms          rms(c)
DAV:   1    -0.881424406776E+03   -0.88142E+03   -0.73177E+00 14488   0.121E+01    0.225E+00
DAV:   2    -0.881425082584E+03   -0.67581E-03   -0.94335E-01 18600   0.417E+00    0.222E+00
DAV:   3    -0.881409282815E+03    0.15800E-01   -0.16999E-01 19880   0.179E+00    0.184E+00
DAV:   4    -0.881412385234E+03   -0.31024E-02   -0.32020E-02 18216   0.867E-01    0.708E-01
DAV:   5    -0.881410492021E+03    0.18932E-02   -0.18469E-02 18280   0.429E-01    0.277E-01
DAV:   6    -0.881410866046E+03   -0.37402E-03   -0.51729E-03 17816   0.250E-01    0.103E-01
DAV:   7    -0.881410849167E+03    0.16880E-04   -0.47989E-04 17096   0.746E-02    0.954E-02
DAV:   8    -0.881410807675E+03    0.41492E-04   -0.79657E-05 12168   0.378E-02    0.370E-02
DAV:   9    -0.881410795382E+03    0.12292E-04   -0.58190E-05 13504   0.375E-02    0.107E-02
DAV:  10    -0.881410793091E+03    0.22908E-05   -0.20783E-05 10168   0.217E-02
   1 F= -.88141079E+03 E0= -.88141037E+03  d E =-.838486E-03
